# Phonons of S13 in DFT: Bi3SbW3I32

Calculated with VASP (r²SCAN+rVV10) and phonopy.

## The displacements

| Run | Atom | Displacement (Å) | Energy above the undisplaced cell (meV) | Restoring force over displacement (eV/Å²) | Electronic steps |
| --- | --- | --- | --- | --- | --- |
| 1 | Sb 1 | 0.0200 −0.0000 0.0001 | 0.98 | 4.975 | 20 |
| 2 | Sb 1 | −0.0048 0.0194 −0.0002 | 1.18 | 5.635 | 18 |
| 3 | Sb 1 | −0.0011 −0.0068 0.0188 | 1.58 | 7.126 | 16 |
| 4 | I 2 | 0.0200 −0.0000 0.0001 | 0.54 | 2.035 | 18 |
| 5 | I 2 | −0.0048 0.0194 −0.0002 | 0.21 | 1.463 | 16 |
| 6 | I 2 | −0.0011 −0.0068 0.0188 | 0.37 | 2.348 | 16 |
| 7 | I 3 | 0.0200 −0.0000 0.0001 | 0.37 | 2.602 | 16 |
| 8 | I 3 | −0.0048 0.0194 −0.0002 | 0.42 | 1.902 | 17 |
| 9 | I 3 | −0.0011 −0.0068 0.0188 | 0.59 | 2.183 | 15 |
| 10 | I 4 | 0.0200 −0.0000 0.0001 | 1.72 | 5.817 | 18 |
| 11 | I 4 | −0.0048 0.0194 −0.0002 | 0.67 | 3.124 | 16 |
| 12 | I 4 | −0.0011 −0.0068 0.0188 | 0.28 | 1.917 | 16 |
| 13 | I 5 | 0.0200 −0.0000 0.0001 | 1.07 | 5.916 | 15 |
| 14 | I 5 | −0.0048 0.0194 −0.0002 | 1.65 | 7.710 | 18 |
| 15 | I 5 | −0.0011 −0.0068 0.0188 | 1.50 | 7.544 | 17 |
| 16 | I 6 | 0.0200 −0.0000 0.0001 | 0.80 | 2.755 | 17 |
| 17 | I 6 | −0.0048 0.0194 −0.0002 | 0.49 | 3.294 | 18 |
| 18 | I 6 | −0.0011 −0.0068 0.0188 | 0.40 | 2.571 | 15 |
| 19 | I 7 | 0.0200 −0.0000 0.0001 | 0.81 | 5.564 | 16 |
| 20 | I 7 | −0.0048 0.0194 −0.0002 | 0.57 | 2.538 | 18 |
| 21 | I 7 | −0.0011 −0.0068 0.0188 | 1.61 | 7.825 | 16 |
| 22 | I 8 | 0.0200 −0.0000 0.0001 | 0.23 | 3.132 | 16 |
| 23 | I 8 | −0.0048 0.0194 −0.0002 | 1.30 | 7.117 | 18 |
| 24 | I 8 | −0.0011 −0.0068 0.0188 | 0.50 | 2.023 | 18 |
| 25 | I 9 | 0.0200 −0.0000 0.0001 | 1.08 | 4.635 | 18 |
| 26 | I 9 | −0.0048 0.0194 −0.0002 | 0.84 | 3.420 | 16 |
| 27 | I 9 | −0.0011 −0.0068 0.0188 | 0.06 | 1.310 | 16 |
| 28 | I 10 | 0.0200 −0.0000 0.0001 | 0.80 | 3.420 | 16 |
| 29 | I 10 | −0.0048 0.0194 −0.0002 | 0.80 | 4.970 | 16 |
| 30 | I 10 | −0.0011 −0.0068 0.0188 | 0.95 | 4.025 | 17 |
| 31 | I 11 | 0.0200 −0.0000 0.0001 | 0.06 | 1.816 | 44 |
| 32 | I 11 | −0.0048 0.0194 −0.0002 | 1.14 | 4.601 | 16 |
| 33 | I 11 | −0.0011 −0.0068 0.0188 | 0.65 | 2.342 | 15 |
| 34 | I 12 | 0.0200 −0.0000 0.0001 | 0.68 | 3.309 | 15 |
| 35 | I 12 | −0.0048 0.0194 −0.0002 | 0.85 | 3.768 | 17 |
| 36 | I 12 | −0.0011 −0.0068 0.0188 | 0.38 | 2.284 | 15 |
| 37 | I 13 | 0.0200 −0.0000 0.0001 | 0.60 | 2.629 | 17 |
| 38 | I 13 | −0.0048 0.0194 −0.0002 | 0.46 | 2.167 | 18 |
| 39 | I 13 | −0.0011 −0.0068 0.0188 | 0.54 | 2.573 | 14 |
| 40 | I 14 | 0.0200 −0.0000 0.0001 | 0.07 | 1.131 | 15 |
| 41 | I 14 | −0.0048 0.0194 −0.0002 | 1.10 | 4.601 | 17 |
| 42 | I 14 | −0.0011 −0.0068 0.0188 | 0.39 | 1.930 | 17 |
| 43 | I 15 | 0.0200 −0.0000 0.0001 | 0.69 | 3.009 | 18 |
| 44 | I 15 | −0.0048 0.0194 −0.0002 | 0.77 | 3.479 | 18 |
| 45 | I 15 | −0.0011 −0.0068 0.0188 | 0.32 | 2.491 | 17 |
| 46 | I 16 | 0.0200 −0.0000 0.0001 | 1.00 | 5.364 | 16 |
| 47 | I 16 | −0.0048 0.0194 −0.0002 | 0.23 | 0.638 | 19 |
| 48 | I 16 | −0.0011 −0.0068 0.0188 | 0.16 | 1.367 | 17 |
| 49 | I 17 | 0.0200 −0.0000 0.0001 | 0.81 | 2.977 | 15 |
| 50 | I 17 | −0.0048 0.0194 −0.0002 | 0.43 | 2.714 | 18 |
| 51 | I 17 | −0.0011 −0.0068 0.0188 | 1.36 | 6.857 | 16 |
| 52 | I 18 | 0.0200 −0.0000 0.0001 | 0.73 | 2.485 | 18 |
| 53 | I 18 | −0.0048 0.0194 −0.0002 | 1.06 | 4.431 | 17 |
| 54 | I 18 | −0.0011 −0.0068 0.0188 | 0.21 | 1.474 | 16 |
| 55 | I 19 | 0.0200 −0.0000 0.0001 | 0.32 | 1.750 | 18 |
| 56 | I 19 | −0.0048 0.0194 −0.0002 | 0.50 | 3.579 | 18 |
| 57 | I 19 | −0.0011 −0.0068 0.0188 | 0.79 | 2.749 | 15 |
| 58 | I 20 | 0.0200 −0.0000 0.0001 | 0.37 | 2.264 | 15 |
| 59 | I 20 | −0.0048 0.0194 −0.0002 | 0.86 | 3.523 | 17 |
| 60 | I 20 | −0.0011 −0.0068 0.0188 | 0.84 | 4.102 | 18 |
| 61 | I 21 | 0.0200 −0.0000 0.0001 | 0.35 | 2.113 | 15 |
| 62 | I 21 | −0.0048 0.0194 −0.0002 | 1.05 | 5.167 | 16 |
| 63 | I 21 | −0.0011 −0.0068 0.0188 | 0.47 | 2.629 | 17 |
| 64 | I 22 | 0.0200 −0.0000 0.0001 | 1.47 | 5.599 | 15 |
| 65 | I 22 | −0.0048 0.0194 −0.0002 | 0.79 | 3.264 | 18 |
| 66 | I 22 | −0.0011 −0.0068 0.0188 | 1.49 | 7.826 | 15 |
| 67 | I 23 | 0.0200 −0.0000 0.0001 | 0.25 | 1.917 | 17 |
| 68 | I 23 | −0.0048 0.0194 −0.0002 | 0.78 | 3.413 | 19 |
| 69 | I 23 | −0.0011 −0.0068 0.0188 | 0.99 | 5.715 | 19 |
| 70 | I 24 | 0.0200 −0.0000 0.0001 | −0.01 | 1.348 | 16 |
| 71 | I 24 | −0.0048 0.0194 −0.0002 | 0.61 | 4.526 | 16 |
| 72 | I 24 | −0.0011 −0.0068 0.0188 | 0.75 | 2.310 | 16 |
| 73 | I 25 | 0.0200 −0.0000 0.0001 | 0.56 | 4.019 | 15 |
| 74 | I 25 | −0.0048 0.0194 −0.0002 | 0.72 | 4.344 | 20 |
| 75 | I 25 | −0.0011 −0.0068 0.0188 | 0.55 | 1.629 | 16 |
| 76 | I 26 | 0.0200 −0.0000 0.0001 | 0.93 | 3.055 | 15 |
| 77 | I 26 | −0.0048 0.0194 −0.0002 | 1.61 | 8.158 | 19 |
| 78 | I 26 | −0.0011 −0.0068 0.0188 | 1.61 | 7.338 | 15 |
| 79 | I 27 | 0.0200 −0.0000 0.0001 | 1.07 | 5.881 | 19 |
| 80 | I 27 | −0.0048 0.0194 −0.0002 | 1.04 | 5.049 | 19 |
| 81 | I 27 | −0.0011 −0.0068 0.0188 | 1.50 | 7.944 | 16 |
| 82 | I 28 | 0.0200 −0.0000 0.0001 | 0.38 | 1.739 | 15 |
| 83 | I 28 | −0.0048 0.0194 −0.0002 | 0.79 | 4.044 | 15 |
| 84 | I 28 | −0.0011 −0.0068 0.0188 | 0.49 | 3.148 | 15 |
| 85 | I 29 | 0.0200 −0.0000 0.0001 | 0.42 | 1.842 | 18 |
| 86 | I 29 | −0.0048 0.0194 −0.0002 | 1.16 | 4.957 | 16 |
| 87 | I 29 | −0.0011 −0.0068 0.0188 | 0.27 | 2.770 | 16 |
| 88 | I 30 | 0.0200 −0.0000 0.0001 | 0.28 | 1.162 | 15 |
| 89 | I 30 | −0.0048 0.0194 −0.0002 | 0.69 | 4.421 | 17 |
| 90 | I 30 | −0.0011 −0.0068 0.0188 | 1.08 | 3.560 | 16 |
| 91 | I 31 | 0.0200 −0.0000 0.0001 | 0.58 | 3.206 | 16 |
| 92 | I 31 | −0.0048 0.0194 −0.0002 | 1.28 | 6.646 | 17 |
| 93 | I 31 | −0.0011 −0.0068 0.0188 | 0.26 | 1.676 | 15 |
| 94 | I 32 | 0.0200 −0.0000 0.0001 | 0.56 | 3.005 | 17 |
| 95 | I 32 | −0.0048 0.0194 −0.0002 | 0.71 | 3.813 | 18 |
| 96 | I 32 | −0.0011 −0.0068 0.0188 | 0.43 | 1.833 | 16 |
| 97 | I 33 | 0.0200 −0.0000 0.0001 | 0.60 | 2.836 | 15 |
| 98 | I 33 | −0.0048 0.0194 −0.0002 | 0.06 | 2.131 | 19 |
| 99 | I 33 | −0.0011 −0.0068 0.0188 | 0.50 | 2.248 | 17 |
| 100 | W 34 | 0.0200 −0.0000 0.0001 | 5.26 | 25.703 | 15 |
| 101 | W 34 | −0.0048 0.0194 −0.0002 | 3.68 | 21.841 | 21 |
| 102 | W 34 | −0.0011 −0.0068 0.0188 | 2.87 | 12.595 | 16 |
| 103 | W 35 | 0.0200 −0.0000 0.0001 | 3.96 | 17.477 | 15 |
| 104 | W 35 | −0.0048 0.0194 −0.0002 | 6.09 | 27.810 | 18 |
| 105 | W 35 | −0.0011 −0.0068 0.0188 | 1.89 | 13.586 | 15 |
| 106 | W 36 | 0.0200 −0.0000 0.0001 | 4.10 | 24.278 | 16 |
| 107 | W 36 | −0.0048 0.0194 −0.0002 | 3.32 | 17.589 | 14 |
| 108 | W 36 | −0.0011 −0.0068 0.0188 | 2.88 | 12.495 | 15 |
| 109 | Bi 37 | 0.0200 −0.0000 0.0001 | 1.17 | 5.459 | 15 |
| 110 | Bi 37 | −0.0048 0.0194 −0.0002 | 1.33 | 5.987 | 18 |
| 111 | Bi 37 | −0.0011 −0.0068 0.0188 | 0.97 | 5.876 | 21 |
| 112 | Bi 38 | 0.0200 −0.0000 0.0001 | 1.05 | 4.784 | 19 |
| 113 | Bi 38 | −0.0048 0.0194 −0.0002 | 1.06 | 5.241 | 16 |
| 114 | Bi 38 | −0.0011 −0.0068 0.0188 | 1.19 | 5.787 | 16 |
| 115 | Bi 39 | 0.0200 −0.0000 0.0001 | 0.86 | 5.078 | 17 |
| 116 | Bi 39 | −0.0048 0.0194 −0.0002 | 1.17 | 4.535 | 17 |
| 117 | Bi 39 | −0.0011 −0.0068 0.0188 | 0.78 | 5.117 | 16 |
| 118 | Sb 1 | −0.0200 0.0000 −0.0001 | 1.00 | 4.915 | 17 |
| 119 | Sb 1 | 0.0048 −0.0194 0.0002 | 1.12 | 5.865 | 18 |
| 120 | Sb 1 | 0.0011 0.0068 −0.0188 | 1.17 | 6.702 | 16 |
| 121 | I 2 | −0.0200 0.0000 −0.0001 | 0.27 | 2.034 | 18 |
| 122 | I 2 | 0.0048 −0.0194 0.0002 | 0.38 | 1.468 | 21 |
| 123 | I 2 | 0.0011 0.0068 −0.0188 | 0.56 | 2.298 | 18 |
| 124 | I 3 | −0.0200 0.0000 −0.0001 | 0.69 | 2.705 | 19 |
| 125 | I 3 | 0.0048 −0.0194 0.0002 | 0.33 | 1.892 | 16 |
| 126 | I 3 | 0.0011 0.0068 −0.0188 | 0.29 | 2.284 | 19 |
| 127 | I 4 | −0.0200 0.0000 −0.0001 | 0.55 | 5.565 | 15 |
| 128 | I 4 | 0.0048 −0.0194 0.0002 | 0.56 | 3.108 | 19 |
| 129 | I 4 | 0.0011 0.0068 −0.0188 | 0.50 | 1.961 | 18 |
| 130 | I 5 | −0.0200 0.0000 −0.0001 | 1.32 | 6.037 | 18 |
| 131 | I 5 | 0.0048 −0.0194 0.0002 | 1.35 | 7.360 | 16 |
| 132 | I 5 | 0.0011 0.0068 −0.0188 | 1.59 | 7.966 | 15 |
| 133 | I 6 | −0.0200 0.0000 −0.0001 | 0.31 | 2.845 | 18 |
| 134 | I 6 | 0.0048 −0.0194 0.0002 | 0.82 | 3.310 | 15 |
| 135 | I 6 | 0.0011 0.0068 −0.0188 | 0.62 | 2.549 | 19 |
| 136 | I 7 | −0.0200 0.0000 −0.0001 | 1.43 | 5.695 | 16 |
| 137 | I 7 | 0.0048 −0.0194 0.0002 | 0.43 | 2.526 | 16 |
| 138 | I 7 | 0.0011 0.0068 −0.0188 | 1.42 | 7.353 | 18 |
| 139 | I 8 | −0.0200 0.0000 −0.0001 | 1.02 | 3.152 | 16 |
| 140 | I 8 | 0.0048 −0.0194 0.0002 | 1.47 | 6.772 | 16 |
| 141 | I 8 | 0.0011 0.0068 −0.0188 | 0.30 | 1.962 | 18 |
| 142 | I 9 | −0.0200 0.0000 −0.0001 | 0.80 | 4.625 | 18 |
| 143 | I 9 | 0.0048 −0.0194 0.0002 | 0.53 | 3.549 | 16 |
| 144 | I 9 | 0.0011 0.0068 −0.0188 | 0.45 | 1.306 | 16 |
| 145 | I 10 | −0.0200 0.0000 −0.0001 | 0.57 | 3.461 | 15 |
| 146 | I 10 | 0.0048 −0.0194 0.0002 | 1.14 | 4.698 | 16 |
| 147 | I 10 | 0.0011 0.0068 −0.0188 | 0.67 | 4.058 | 17 |
| 148 | I 11 | −0.0200 0.0000 −0.0001 | 0.66 | 1.769 | 40 |
| 149 | I 11 | 0.0048 −0.0194 0.0002 | 0.67 | 4.486 | 18 |
| 150 | I 11 | 0.0011 0.0068 −0.0188 | 0.28 | 2.320 | 18 |
| 151 | I 12 | −0.0200 0.0000 −0.0001 | 0.67 | 3.439 | 17 |
| 152 | I 12 | 0.0048 −0.0194 0.0002 | 0.67 | 3.842 | 16 |
| 153 | I 12 | 0.0011 0.0068 −0.0188 | 0.52 | 2.232 | 17 |
| 154 | I 13 | −0.0200 0.0000 −0.0001 | 0.44 | 2.650 | 17 |
| 155 | I 13 | 0.0048 −0.0194 0.0002 | 0.41 | 2.161 | 18 |
| 156 | I 13 | 0.0011 0.0068 −0.0188 | 0.49 | 2.581 | 17 |
| 157 | I 14 | −0.0200 0.0000 −0.0001 | 0.37 | 1.157 | 16 |
| 158 | I 14 | 0.0048 −0.0194 0.0002 | 0.79 | 4.908 | 16 |
| 159 | I 14 | 0.0011 0.0068 −0.0188 | 0.37 | 1.908 | 18 |
| 160 | I 15 | −0.0200 0.0000 −0.0001 | 0.49 | 2.894 | 19 |
| 161 | I 15 | 0.0048 −0.0194 0.0002 | 0.59 | 3.371 | 15 |
| 162 | I 15 | 0.0011 0.0068 −0.0188 | 0.69 | 2.568 | 16 |
| 163 | I 16 | −0.0200 0.0000 −0.0001 | 1.21 | 5.714 | 16 |
| 164 | I 16 | 0.0048 −0.0194 0.0002 | 0.03 | 0.660 | 18 |
| 165 | I 16 | 0.0011 0.0068 −0.0188 | 0.37 | 1.318 | 15 |
| 166 | I 17 | −0.0200 0.0000 −0.0001 | 0.38 | 2.951 | 16 |
| 167 | I 17 | 0.0048 −0.0194 0.0002 | 0.65 | 2.836 | 15 |
| 168 | I 17 | 0.0011 0.0068 −0.0188 | 1.44 | 7.107 | 16 |
| 169 | I 18 | −0.0200 0.0000 −0.0001 | 0.24 | 2.408 | 15 |
| 170 | I 18 | 0.0048 −0.0194 0.0002 | 0.76 | 4.703 | 16 |
| 171 | I 18 | 0.0011 0.0068 −0.0188 | 0.37 | 1.443 | 18 |
| 172 | I 19 | −0.0200 0.0000 −0.0001 | 0.37 | 1.706 | 19 |
| 173 | I 19 | 0.0048 −0.0194 0.0002 | 0.91 | 3.434 | 17 |
| 174 | I 19 | 0.0011 0.0068 −0.0188 | 0.32 | 2.816 | 15 |
| 175 | I 20 | −0.0200 0.0000 −0.0001 | 0.55 | 2.315 | 19 |
| 176 | I 20 | 0.0048 −0.0194 0.0002 | 0.54 | 3.449 | 17 |
| 177 | I 20 | 0.0011 0.0068 −0.0188 | 0.83 | 4.295 | 19 |
| 178 | I 21 | −0.0200 0.0000 −0.0001 | 0.48 | 2.105 | 15 |
| 179 | I 21 | 0.0048 −0.0194 0.0002 | 1.02 | 5.224 | 17 |
| 180 | I 21 | 0.0011 0.0068 −0.0188 | 0.58 | 2.640 | 18 |
| 181 | I 22 | −0.0200 0.0000 −0.0001 | 0.78 | 5.605 | 15 |
| 182 | I 22 | 0.0048 −0.0194 0.0002 | 0.54 | 3.397 | 18 |
| 183 | I 22 | 0.0011 0.0068 −0.0188 | 1.57 | 7.617 | 16 |
| 184 | I 23 | −0.0200 0.0000 −0.0001 | 0.51 | 1.903 | 20 |
| 185 | I 23 | 0.0048 −0.0194 0.0002 | 0.58 | 3.367 | 18 |
| 186 | I 23 | 0.0011 0.0068 −0.0188 | 1.35 | 6.020 | 18 |
| 187 | I 24 | −0.0200 0.0000 −0.0001 | 0.54 | 1.342 | 20 |
| 188 | I 24 | 0.0048 −0.0194 0.0002 | 1.17 | 4.417 | 15 |
| 189 | I 24 | 0.0011 0.0068 −0.0188 | 0.16 | 2.272 | 16 |
| 190 | I 25 | −0.0200 0.0000 −0.0001 | 1.01 | 3.855 | 15 |
| 191 | I 25 | 0.0048 −0.0194 0.0002 | 1.04 | 4.503 | 18 |
| 192 | I 25 | 0.0011 0.0068 −0.0188 | 0.09 | 1.596 | 18 |
| 193 | I 26 | −0.0200 0.0000 −0.0001 | 0.30 | 3.013 | 14 |
| 194 | I 26 | 0.0048 −0.0194 0.0002 | 1.73 | 8.548 | 17 |
| 195 | I 26 | 0.0011 0.0068 −0.0188 | 1.28 | 7.119 | 18 |
| 196 | I 27 | −0.0200 0.0000 −0.0001 | 1.26 | 5.757 | 19 |
| 197 | I 27 | 0.0048 −0.0194 0.0002 | 0.94 | 5.145 | 20 |
| 198 | I 27 | 0.0011 0.0068 −0.0188 | 1.71 | 8.204 | 18 |
| 199 | I 28 | −0.0200 0.0000 −0.0001 | 0.31 | 1.754 | 19 |
| 200 | I 28 | 0.0048 −0.0194 0.0002 | 0.88 | 4.316 | 16 |
| 201 | I 28 | 0.0011 0.0068 −0.0188 | 0.75 | 3.072 | 17 |
| 202 | I 29 | −0.0200 0.0000 −0.0001 | 0.31 | 1.842 | 16 |
| 203 | I 29 | 0.0048 −0.0194 0.0002 | 0.81 | 4.949 | 17 |
| 204 | I 29 | 0.0011 0.0068 −0.0188 | 0.83 | 2.795 | 15 |
| 205 | I 30 | −0.0200 0.0000 −0.0001 | 0.18 | 1.166 | 16 |
| 206 | I 30 | 0.0048 −0.0194 0.0002 | 1.02 | 4.149 | 15 |
| 207 | I 30 | 0.0011 0.0068 −0.0188 | 0.36 | 3.613 | 20 |
| 208 | I 31 | −0.0200 0.0000 −0.0001 | 0.70 | 3.172 | 16 |
| 209 | I 31 | 0.0048 −0.0194 0.0002 | 1.47 | 7.120 | 21 |
| 210 | I 31 | 0.0011 0.0068 −0.0188 | 0.41 | 1.682 | 19 |
| 211 | I 32 | −0.0200 0.0000 −0.0001 | 0.62 | 2.880 | 19 |
| 212 | I 32 | 0.0048 −0.0194 0.0002 | 0.84 | 3.922 | 16 |
| 213 | I 32 | 0.0011 0.0068 −0.0188 | 0.29 | 1.835 | 18 |
| 214 | I 33 | −0.0200 0.0000 −0.0001 | 0.51 | 2.724 | 18 |
| 215 | I 33 | 0.0048 −0.0194 0.0002 | 0.79 | 2.101 | 17 |
| 216 | I 33 | 0.0011 0.0068 −0.0188 | 0.40 | 2.213 | 18 |
| 217 | W 34 | −0.0200 0.0000 −0.0001 | 4.76 | 24.516 | 19 |
| 218 | W 34 | 0.0048 −0.0194 0.0002 | 5.23 | 22.591 | 15 |
| 219 | W 34 | 0.0011 0.0068 −0.0188 | 2.15 | 12.599 | 19 |
| 220 | W 35 | −0.0200 0.0000 −0.0001 | 3.05 | 17.479 | 15 |
| 221 | W 35 | 0.0048 −0.0194 0.0002 | 4.66 | 26.005 | 15 |
| 222 | W 35 | 0.0011 0.0068 −0.0188 | 3.53 | 13.574 | 18 |
| 223 | W 36 | −0.0200 0.0000 −0.0001 | 5.94 | 25.642 | 23 |
| 224 | W 36 | 0.0048 −0.0194 0.0002 | 3.78 | 17.776 | 16 |
| 225 | W 36 | 0.0011 0.0068 −0.0188 | 2.10 | 12.497 | 15 |
| 226 | Bi 37 | −0.0200 0.0000 −0.0001 | 1.04 | 5.607 | 16 |
| 227 | Bi 37 | 0.0048 −0.0194 0.0002 | 1.06 | 6.001 | 16 |
| 228 | Bi 37 | 0.0011 0.0068 −0.0188 | 1.33 | 5.689 | 17 |
| 229 | Bi 38 | −0.0200 0.0000 −0.0001 | 0.84 | 4.697 | 17 |
| 230 | Bi 38 | 0.0048 −0.0194 0.0002 | 0.99 | 5.091 | 15 |
| 231 | Bi 38 | 0.0011 0.0068 −0.0188 | 1.10 | 5.765 | 24 |
| 232 | Bi 39 | −0.0200 0.0000 −0.0001 | 1.15 | 4.989 | 16 |
| 233 | Bi 39 | 0.0048 −0.0194 0.0002 | 0.67 | 4.575 | 18 |
| 234 | Bi 39 | 0.0011 0.0068 −0.0188 | 1.25 | 5.171 | 17 |

## The run that the report quotes

```
DAV:  12    -0.114496824331E+04   -0.73033E-04   -0.44728E-04  2388   0.792E-02    0.361E-01
DAV:  13    -0.114496819206E+04    0.51251E-04   -0.24646E-04  1976   0.400E-02    0.307E-01
DAV:  14    -0.114496819654E+04   -0.44761E-05   -0.68915E-05  2260   0.237E-02    0.260E-01
DAV:  15    -0.114496819110E+04    0.54354E-05   -0.14518E-05  2136   0.117E-02    0.211E-01
DAV:  16    -0.114496816868E+04    0.22421E-04   -0.18104E-05  1848   0.121E-02    0.156E-01
DAV:  17    -0.114496816116E+04    0.75213E-05   -0.14009E-05  2120   0.100E-02    0.891E-02
DAV:  18    -0.114496816002E+04    0.11376E-05   -0.15454E-06  1248   0.607E-03
   1 F= -.11449682E+04 E0= -.11449682E+04  d E =-.202073E-30
```

```
  FREE ENERGIE OF THE ION-ELECTRON SYSTEM (eV)
  ---------------------------------------------------
  free  energy   TOTEN  =     -1144.96816002 eV

  energy  without entropy=    -1144.96816002  energy(sigma->0) =    -1144.96816002
 POSITION                                       TOTAL-FORCE (eV/Angst)
 -----------------------------------------------------------------------------------
      2.81724      4.10772      8.35763         0.003231      0.003016     -0.009991
      4.18381      5.87668     10.49464        -0.006106      0.000548      0.003350
      2.45534     13.72088      0.00498         0.007344     -0.000236     -0.005575
      2.56115      9.10135      7.33794        -0.028090     -0.009603      0.000212
     -0.50742     -2.76779     14.59538        -0.015801      0.017085     -0.025089
      1.82928      2.63376      5.96004        -0.013194      0.005146      0.005554
     -0.43114     -1.38739     10.87718         0.022853      0.019651     -0.014295
      0.64962     11.76599      7.19006         0.021307      0.008527      0.000581
      1.46240      0.94584     13.90904        -0.013825     -0.013000      0.005073
     -3.39458     11.89142      5.08363        -0.005666      0.008701     -0.004150
      0.72401      6.42998      4.01262         0.014948     -0.007285     -0.011068
     -2.23017      8.57074     13.37787         0.000670     -0.006604      0.002831
      2.64497     10.59213      3.10136        -0.005393     -0.003084     -0.003798
      2.24430      4.40453      2.12988         0.007554     -0.004274     -0.001585
      3.98154      4.75438     14.70638        -0.002144     -0.009294      0.010988
     -2.73543      9.77892      8.63927         0.004534     -0.004296      0.003633
     -1.41674      6.02784      0.12481        -0.009918      0.007870      0.005221
     -0.09769      8.67814      5.52127        -0.012642     -0.012435     -0.001313
      0.82062      9.39704      1.04450         0.002517      0.009565     -0.006443
      5.48689      2.35589      8.05434         0.004405     -0.007412     -0.003319
      6.76409     -0.02335      4.51244         0.003724     -0.000135      0.003479
      3.37959     -1.34031     10.88632        -0.047653      0.018072     -0.038089
      1.74578      2.25937     10.13097         0.004860     -0.004072      0.008860
      1.48864      9.46280     11.43700         0.016353      0.037621      0.004901
      4.34478      5.99351      5.96997         0.011172      0.010942     -0.007248
      5.31884      1.77927     12.14065        -0.015211      0.009811     -0.009996
      3.33625     -2.73432     14.60361         0.004330      0.011693      0.003620
      5.84425      2.62217      3.62803        -0.002958      0.001561      0.006511
      2.28784      1.48973      2.16433        -0.002520     -0.010478      0.009911
     -1.09109     13.07444      2.18524        -0.003231      0.009743     -0.014430
      2.73073     -0.49603      6.90907         0.001745      0.006833      0.005668
      0.40318      5.82666      8.45225         0.001774      0.002805     -0.002721
      0.31135      5.17028     12.56743        -0.003590      0.016611      0.005269
      4.03817     -0.36181     13.38545        -0.164144      0.282182      0.088228
      5.24533     -2.31952     12.65117         0.064734     -0.589012     -0.074190
     -1.12034     -0.37548     13.37251         0.164629      0.196456      0.060716
     -0.91517      4.24301      6.08848        -0.002010     -0.005813      0.007403
     -0.98505      6.32645     15.13101        -0.005926     -0.002000     -0.008074
      2.76276      7.00831     12.98031        -0.002662      0.004594     -0.000635
 -----------------------------------------------------------------------------------
    total drift:                                0.007016     -0.005471     -0.002682
```

## Frequencies at the wave vectors that the supercell holds, in THz

Further known sources of error: the form of the fit or interpolation; the phonons' missing dipole–dipole term.
